# A shear to the peak of the stress for F1-1: BaTi12Zn4

Its self-consistent runs, the preliminary ones and those for corrections included. Energies and band edges depend on the cutoff and k-points, and different programs and functionals share no zero
| Program | Functional | Cutoff (eV) | Cell | Å³/atom | k-points | Energy (eV) | Pressure (GPa) | Largest force (eV/Å) |
| --- | --- | --- | --- | --- | --- | --- | --- | --- |
| Our DFT code | r2scan+rvv10 | 500 | Ba2Ti24Zn8 | 18.949 | 15 | −98610.87850 | −0.001 | 0.0017 |
| Our DFT code | r2scan+rvv10 | 500 | Ba2Ti24Zn8 | 18.953 | 28 | −98610.87509 | 0.001 | 0.0019 |
| Our DFT code | r2scan+rvv10 | 500 | Ba2Ti24Zn8 | 18.953 | 36 | −98610.87180 | −0.021 | 0.0012 |
| Our DFT code | r2scan+rvv10 | 500 | Ba2Ti24Zn8 | 19.142 | 36 | −98610.85343 | −0.557 | 0.0004 |
| Our DFT code | r2scan+rvv10 | 500 | Ba2Ti24Zn8 | 19.142 | 36 | −98610.85361 | −0.558 | 0.0004 |
| Our DFT code | r2scan+rvv10 | 500 | Ba2Ti24Zn8 | 19.142 | 36 | −98610.85903 | −0.517 | 0.0005 |
| Our DFT code | r2scan+rvv10 | 500 | Ba2Ti24Zn8 | 18.947 | 36 | −98610.87187 | −0.001 | 0.0020 |
| Our DFT code | r2scan+rvv10 | 500 | Ba2Ti24Zn8 | 18.930 | 36 | −98610.82801 | 0.132 | 0.0005 |
| Our DFT code | r2scan+rvv10 | 500 | Ba2Ti24Zn8 | 18.975 | 36 | −98610.82930 | 0.004 | 0.0012 |
| Our DFT code | r2scan+rvv10 | 500 | Ba2Ti24Zn8 | 18.976 | 36 | −98610.82928 | −0.006 | 0.0014 |
| Our DFT code | r2scan+rvv10 | 500 | Ba2Ti24Zn8 | 18.975 | 36 | −98610.82929 | 0.002 | 0.0012 |
| Our DFT code | r2scan+rvv10 | 500 | Ba2Ti24Zn8 | 18.942 | 36 | −98610.85937 | 0.009 | 0.0011 |
| Our DFT code | r2scan+rvv10 | 500 | Ba2Ti24Zn8 | 18.943 | 36 | −98610.85958 | 0.003 | 0.0016 |
| Our DFT code | r2scan+rvv10 | 500 | Ba2Ti24Zn8 | 18.939 | 36 | −98610.84287 | 0.045 | 0.0007 |
| Our DFT code | r2scan+rvv10 | 500 | Ba2Ti24Zn8 | 18.956 | 36 | −98610.84294 | 0.001 | 0.0011 |
| Our DFT code | r2scan+rvv10 | 500 | Ba2Ti24Zn8 | 18.969 | 36 | −98610.82927 | 0.018 | 0.0019 |
| Our DFT code | r2scan+rvv10 | 500 | Ba2Ti24Zn8 | 18.976 | 36 | −98610.82928 | −0.003 | 0.0018 |
